# Phonons of HgB4O7 in DFT: MgHg2B12O21

Calculated with VASP (r²SCAN+rVV10) and phonopy.

## The displacements

| Run | Atom | Displacement (Å) | Energy above the undisplaced cell (meV) | Restoring force over displacement (eV/Å²) | Electronic steps |
| --- | --- | --- | --- | --- | --- |
| 1 | B 1 | 0.0200 0.0000 0.0000 | 7.98 | 32.319 | 10 |
| 2 | B 1 | 0.0000 0.0200 0.0000 | 7.72 | 30.573 | 10 |
| 3 | B 1 | 0.0000 0.0000 0.0200 | 7.83 | 31.120 | 10 |
| 4 | B 2 | 0.0200 0.0000 0.0000 | 11.73 | 50.984 | 10 |
| 5 | B 2 | 0.0000 0.0200 0.0000 | 9.38 | 38.566 | 10 |
| 6 | B 2 | 0.0000 0.0000 0.0200 | 8.75 | 35.344 | 10 |
| 7 | B 17 | 0.0200 0.0000 0.0000 | 5.15 | 17.964 | 10 |
| 8 | B 17 | 0.0000 0.0200 0.0000 | 11.40 | 48.469 | 10 |
| 9 | B 17 | 0.0000 0.0000 0.0200 | 12.30 | 53.899 | 10 |
| 10 | B 25 | 0.0200 0.0000 0.0000 | 8.20 | 33.569 | 10 |
| 11 | B 25 | 0.0000 0.0200 0.0000 | 8.25 | 33.013 | 10 |
| 12 | B 25 | 0.0000 0.0000 0.0200 | 6.76 | 25.777 | 10 |
| 13 | O 33 | 0.0200 0.0000 0.0000 | 3.36 | 9.359 | 10 |
| 14 | O 33 | 0.0000 0.0200 0.0000 | 6.88 | 25.746 | 10 |
| 15 | O 33 | 0.0000 0.0000 0.0200 | 10.71 | 44.888 | 10 |
| 16 | O 34 | 0.0200 0.0000 0.0000 | 7.83 | 30.884 | 10 |
| 17 | O 34 | 0.0000 0.0200 0.0000 | 6.59 | 25.539 | 10 |
| 18 | O 34 | 0.0000 0.0000 0.0200 | 7.18 | 27.570 | 10 |
| 19 | O 41 | 0.0200 0.0000 0.0000 | 3.76 | 10.938 | 10 |
| 20 | O 41 | 0.0000 0.0200 0.0000 | 9.79 | 41.444 | 10 |
| 21 | O 41 | 0.0000 0.0000 0.0200 | 8.56 | 35.259 | 10 |
| 22 | O 49 | 0.0200 0.0000 0.0000 | 6.51 | 25.249 | 10 |
| 23 | O 49 | 0.0000 0.0200 0.0000 | 7.35 | 29.834 | 10 |
| 24 | O 49 | 0.0000 0.0000 0.0200 | 5.37 | 19.333 | 10 |
| 25 | O 57 | 0.0200 0.0000 0.0000 | 10.09 | 42.461 | 10 |
| 26 | O 57 | 0.0000 0.0200 0.0000 | 4.52 | 14.417 | 10 |
| 27 | O 57 | 0.0000 0.0000 0.0200 | 6.84 | 26.980 | 10 |
| 28 | O 73 | 0.0200 0.0000 0.0000 | 9.34 | 37.105 | 10 |
| 29 | O 73 | 0.0000 0.0200 0.0000 | 6.99 | 26.379 | 10 |
| 30 | O 73 | 0.0000 0.0000 0.0200 | 5.18 | 17.319 | 10 |
| 31 | O 74 | 0.0200 0.0000 0.0000 | 3.38 | 9.056 | 10 |
| 32 | O 74 | 0.0000 0.0200 0.0000 | 9.94 | 41.231 | 10 |
| 33 | O 74 | 0.0000 0.0000 0.0200 | 6.35 | 24.014 | 10 |
| 34 | Hg 89 | 0.0200 0.0000 0.0000 | 3.43 | 9.457 | 10 |
| 35 | Hg 89 | 0.0000 0.0200 0.0000 | 2.76 | 6.058 | 10 |
| 36 | Hg 89 | 0.0000 0.0000 0.0200 | 3.61 | 9.797 | 10 |
| 37 | B 1 | −0.0200 0.0000 0.0000 | 7.74 | 30.448 | 10 |
| 38 | B 1 | 0.0000 −0.0200 0.0000 | 8.00 | 32.205 | 10 |
| 39 | B 1 | 0.0000 0.0000 −0.0200 | 7.72 | 30.806 | 10 |
| 40 | B 2 | −0.0200 0.0000 0.0000 | 11.32 | 48.449 | 10 |
| 41 | B 2 | 0.0000 −0.0200 0.0000 | 9.13 | 38.092 | 10 |
| 42 | B 2 | 0.0000 0.0000 −0.0200 | 8.80 | 36.556 | 10 |
| 43 | B 17 | −0.0200 0.0000 0.0000 | 5.24 | 18.127 | 10 |
| 44 | B 17 | 0.0000 −0.0200 0.0000 | 11.84 | 51.945 | 10 |
| 45 | B 17 | 0.0000 0.0000 −0.0200 | 12.61 | 54.877 | 10 |
| 46 | B 25 | −0.0200 0.0000 0.0000 | 8.02 | 31.744 | 10 |
| 47 | B 25 | 0.0000 −0.0200 0.0000 | 8.41 | 34.468 | 10 |
| 48 | B 25 | 0.0000 0.0000 −0.0200 | 6.67 | 25.549 | 10 |
| 49 | O 33 | −0.0200 0.0000 0.0000 | 3.61 | 9.735 | 10 |
| 50 | O 33 | 0.0000 −0.0200 0.0000 | 6.57 | 25.687 | 10 |
| 51 | O 33 | 0.0000 0.0000 −0.0200 | 10.11 | 43.427 | 10 |
| 52 | O 34 | −0.0200 0.0000 0.0000 | 8.17 | 33.347 | 10 |
| 53 | O 34 | 0.0000 −0.0200 0.0000 | 6.63 | 24.706 | 10 |
| 54 | O 34 | 0.0000 0.0000 −0.0200 | 7.20 | 28.512 | 10 |
| 55 | O 41 | −0.0200 0.0000 0.0000 | 3.69 | 10.495 | 10 |
| 56 | O 41 | 0.0000 −0.0200 0.0000 | 9.60 | 39.714 | 10 |
| 57 | O 41 | 0.0000 0.0000 −0.0200 | 8.27 | 33.062 | 10 |
| 58 | O 49 | −0.0200 0.0000 0.0000 | 6.79 | 25.342 | 10 |
| 59 | O 49 | 0.0000 −0.0200 0.0000 | 7.34 | 27.822 | 10 |
| 60 | O 49 | 0.0000 0.0000 −0.0200 | 5.36 | 18.511 | 10 |
| 61 | O 57 | −0.0200 0.0000 0.0000 | 10.64 | 45.403 | 10 |
| 62 | O 57 | 0.0000 −0.0200 0.0000 | 4.41 | 14.420 | 10 |
| 63 | O 57 | 0.0000 0.0000 −0.0200 | 6.90 | 25.908 | 10 |
| 64 | O 73 | −0.0200 0.0000 0.0000 | 8.97 | 38.654 | 10 |
| 65 | O 73 | 0.0000 −0.0200 0.0000 | 6.99 | 27.669 | 10 |
| 66 | O 73 | 0.0000 0.0000 −0.0200 | 4.83 | 16.883 | 10 |
| 67 | O 74 | −0.0200 0.0000 0.0000 | 3.39 | 8.877 | 10 |
| 68 | O 74 | 0.0000 −0.0200 0.0000 | 10.41 | 44.790 | 10 |
| 69 | O 74 | 0.0000 0.0000 −0.0200 | 6.33 | 23.587 | 10 |
| 70 | Hg 89 | −0.0200 0.0000 0.0000 | 3.37 | 8.695 | 10 |
| 71 | Hg 89 | 0.0000 −0.0200 0.0000 | 2.93 | 6.496 | 10 |
| 72 | Hg 89 | 0.0000 0.0000 −0.0200 | 3.47 | 9.786 | 10 |

## The run that the report quotes

```
DAV:   4    -0.116143448988E+04   -0.35913E-02   -0.45270E-02  9048   0.818E-01    0.581E-01
DAV:   5    -0.116143366815E+04    0.82173E-03   -0.41269E-03  9040   0.229E-01    0.271E-01
DAV:   6    -0.116143341197E+04    0.25618E-03   -0.34966E-03  9144   0.209E-01    0.682E-02
DAV:   7    -0.116143345233E+04   -0.40359E-04   -0.25229E-04  8368   0.765E-02    0.352E-02
DAV:   8    -0.116143344533E+04    0.70013E-05   -0.56210E-06  4976   0.116E-02    0.208E-02
DAV:   9    -0.116143344685E+04   -0.15155E-05   -0.33050E-05  8584   0.169E-02    0.183E-02
DAV:  10    -0.116143344641E+04    0.43229E-06   -0.32948E-06  4080   0.125E-02
   1 F= -.11614334E+04 E0= -.11614334E+04  d E =-.836315E-11
```

```
  FREE ENERGIE OF THE ION-ELECTRON SYSTEM (eV)
  ---------------------------------------------------
  free  energy   TOTEN  =     -1161.43344641 eV

  energy  without entropy=    -1161.43344641  energy(sigma->0) =    -1161.43344641
 POSITION                                       TOTAL-FORCE (eV/Angst)
 -----------------------------------------------------------------------------------
      3.89974      6.81427      0.82178        -0.003307     -0.042043     -0.098738
      1.95114      5.71304      6.15853         0.004993     -0.000653     -0.004436
      6.14116      7.42051      7.68388        -0.004714      0.000962     -0.004519
      6.42891      1.33519      0.76267         0.008188     -0.002512      0.005192
      2.23889      3.04266     13.07973        -0.000947      0.008222     -0.005740
      6.42891      3.04266      7.68388        -0.000272      0.002611     -0.001626
      2.23889      1.33519      6.15853         0.006604     -0.014313     -0.013780
      1.95114      7.42051     13.07973        -0.016417      0.005501     -0.012653
      6.14116      5.71304      0.76267         0.008307     -0.022428      0.009170
      8.08977      6.31928     13.02062        -0.002032     -0.002790     -0.003824
      4.48031      2.43642      6.09942         0.002116     -0.010048      0.003106
      0.29028      1.94143      7.74298        -0.000533     -0.002661     -0.008813
      4.48031      1.94143     13.02062         0.000521      0.001357     -0.005739
      0.29028      2.43642      0.82178        -0.000688      0.007900      0.000652
      3.89974      6.31928      7.74298         0.002580     -0.000406     -0.013136
      8.08977      6.81427      6.09942         0.000112      0.002064      0.001884
      4.22598      7.18320      3.26011         0.218907      0.073192      1.102053
      0.03595      5.95036     10.56229         0.003138      0.000380     -0.011631
      4.15407      2.80534      3.64109        -0.003003     -0.000140     -0.000734
      8.34410      1.57251     10.20131        -0.000336      0.000707     -0.002957
      4.15407      1.57251     10.56229        -0.003861      0.000936     -0.013138
      8.34410      2.80534      3.28011        -0.003993     -0.001973      0.014521
      4.22598      5.95036     10.20131         0.000335     -0.000573     -0.004503
      0.03595      7.18320      3.64109        -0.002691     -0.000276      0.013038
      4.38646      4.87146      2.19460         0.010465     -0.019036      0.041769
      0.19644      8.26209     11.64780        -0.001973      0.001081     -0.007177
      3.99359      0.49361      4.72660         0.024141     -0.102725     -0.024199
      8.18361      3.88424      9.11580        -0.002800      0.000727     -0.007991
      3.99359      3.88424     11.64780        -0.000105     -0.000270     -0.005447
      8.18361      0.49361      2.19460        -0.002338      0.000143      0.012562
      4.38646      8.26209      9.11580         0.002828      0.001081     -0.011089
      0.19644      4.87146      4.72660         0.003416     -0.001305      0.010993
      3.82790      7.66881      2.06169        -0.091640      0.110729     -0.470003
      5.73769      4.81800      1.68895         0.005842      0.008794     -0.019742
      1.54767      8.31555     12.15345         0.005804     -0.007830      0.010650
      2.64236      0.44015      5.23225        -0.020296      0.027373      0.016711
      6.83238      3.93770      8.61015         0.002107     -0.003252      0.000515
      2.64236      3.93770     12.15345        -0.001011     -0.006222      0.007793
      6.83238      0.44015      1.68895        -0.004068      0.003728     -0.009534
      5.73769      8.31555      8.61015        -0.001992     -0.002511      0.002057
      0.28926      7.94935      2.56201         0.004170      0.004002     -0.009206
      4.47929      5.18421     11.28039         0.002208     -0.001997      0.004657
      8.09079      3.57150      4.35919         0.001222     -0.001209     -0.005692
      3.90076      0.80636      9.48321        -0.001201      0.001145      0.006105
      8.09079      0.80636     11.28039         0.000524     -0.003158      0.004585
      3.90076      3.57150      2.56201        -0.004389     -0.000861     -0.010754
      0.28926      5.18421      9.48321        -0.000921      0.001187      0.004645
      4.47929      7.94935      4.35919        -0.064848     -0.213745     -0.405322
      3.46708      5.46905      1.19273         0.005827      0.036272     -0.005335
      7.65710      7.66451     12.64967         0.005319     -0.007428      0.002127
      4.91297      1.09120      5.72847        -0.003129      0.029738      0.008618
      0.72295      3.28665      8.11393        -0.007445     -0.005176      0.005535
      4.91297      3.28665     12.64967        -0.006897     -0.008506      0.002173
      0.72295      1.09120      1.19273         0.000388      0.000486     -0.001839
      3.46708      7.66451      8.11393         0.006409     -0.005169      0.007918
      7.65710      5.46905      5.72847         0.008597      0.005478     -0.005461
      3.18964      7.52062     13.63841         0.011800     -0.000694      0.027268
      7.37966      5.61293      0.20400         0.000038      0.005815     -0.006125
      5.19041      3.14277      7.12520        -0.002196     -0.000094     -0.002792
      1.00039      1.23508      6.71721        -0.009378      0.004986      0.012552
      5.19041      1.23508      0.20400        -0.008279     -0.001306     -0.002066
      1.00039      3.14277     13.63841        -0.002453     -0.003610      0.006750
      3.18964      5.61293      6.71721         0.001998      0.000164      0.011270
      7.37966      7.52062      7.12520         0.004812     -0.002797     -0.004000
      1.54767      4.81800      5.23225        -0.003647      0.002990      0.000467
      8.01792      5.46475     11.78071         0.005132      0.008335      0.015762
      4.55215      3.29095      4.85951        -0.008467     -0.004102      0.002693
      0.36213      1.08690      8.98289        -0.006790      0.008093     -0.003005
      4.55215      1.08690     11.78071        -0.006480      0.007055      0.017464
      0.36213      3.29095      2.06169        -0.003322     -0.007471     -0.017509
      3.82790      5.46475      8.98289         0.008497      0.007971     -0.001578
      8.01792      7.66881      4.85951         0.011048     -0.010281      0.001961
      1.11026      6.73239      6.55655        -0.016215     -0.004692     -0.004576
      0.20314      7.31570     10.43977        -0.000723      0.000537      0.007137
      3.98688      1.44001      3.51857        -0.012376      0.019214     -0.027256
      8.17691      2.93784     10.32383        -0.000476     -0.000748      0.003713
      3.98688      2.93784     10.43977        -0.000403     -0.000028      0.006808
      8.17691      1.44001      3.40263         0.002324     -0.000149     -0.010696
      4.39317      7.31570     10.32383         0.002241     -0.000757      0.006205
      0.20314      5.81786      3.51857         0.001779      0.000436     -0.007783
      5.30029      6.73239      0.36465        -0.031834      0.009701      0.021586
      1.11026      6.40116     13.47775        -0.008654      0.006293     -0.004647
      3.07976      2.35454      6.55655         0.014311      0.001307     -0.001641
      7.26979      2.02331      7.28585         0.015661      0.006420      0.009929
      3.07976      2.02331     13.47775         0.015343     -0.000226     -0.003650
      7.26979      2.35454      0.36465         0.013411     -0.007382      0.007402
      5.30029      6.40116      7.28585        -0.014089      0.005456      0.013130
      4.39317      5.81786      3.40263        -0.014516      0.034540     -0.145572
      5.49236      5.30853      5.29159        -0.011700      0.028749     -0.011017
      1.30234      7.82502      8.55081         0.002945     -0.002856     -0.004269
      2.88769      0.93068      1.62961        -0.014676      0.057578      0.011297
      7.07771      3.44717     12.21279         0.000023     -0.003085     -0.008363
      2.88769      3.44717      8.55081        -0.000903     -0.003043     -0.004290
      7.07771      0.93068      5.29159        -0.014607     -0.004277     -0.001784
      5.49236      7.82502     12.21279         0.003612     -0.000517     -0.015605
      1.30234      5.30853      1.62961        -0.010012     -0.002105      0.010561
 -----------------------------------------------------------------------------------
    total drift:                                0.000163     -0.000106      0.000600
```

## Frequencies at the wave vectors that the supercell holds, in THz
